# Tests for magnetic moments: MgHg2B12O21

The nominal charges in MgHg2B12O21 are Mg +2, Hg +2, B +3 and O -2.

Our DFT code, spin-polarised r²SCAN, polymorph F2 (state F2-1), seeded moments: parallel (some lines and columns)
Crystal: 36 atoms, lattice volume = 336.365 Å³
Starting moments: Σ|m| = 36 μB on 36 of 36 sites
SCF iter   1: F=-43412.046188 eV  dr2=4.40e1  M=0.000 μB ∫|m|=2.148 μB
SCF iter   2: F=-43424.177154 eV  dr2=1.57e1  M=0.000 μB ∫|m|=1.509 μB
SCF iter   9: F=-43429.917019 eV  dr2=3.43e-5  M=0.000 μB ∫|m|=0.079 μB
SCF iter  17: F=-43429.917507 eV  dr2=5.17e-11  M=0.000 μB ∫|m|=0.000 μB
SCF converged after 17 iterations
Magnetization: 0.0000 μB (106.0000 up, 106.0000 down)
Absolute magnetization: 0.0000 μB (∫|ρ↑−ρ↓|, with the PAW one-centre terms)
E sigma→0 (E₀):  -43429.917507 eV

Our DFT code, spin-polarised r²SCAN, polymorph F2 (state F2-1), seeded moments: opposed 1 (some lines and columns)
Crystal: 36 atoms, lattice volume = 336.365 Å³
Starting moments: Σ|m| = 36 μB on 36 of 36 sites
SCF iter   1: F=-43410.876772 eV  dr2=4.33e1  M=0.000 μB ∫|m|=5.643 μB
SCF iter   2: F=-43423.335749 eV  dr2=1.55e1  M=0.000 μB ∫|m|=4.614 μB
SCF iter  10: F=-43429.917267 eV  dr2=1.79e-5  M=0.000 μB ∫|m|=0.063 μB
SCF iter  18: F=-43429.917507 eV  dr2=2.22e-11  M=0.000 μB ∫|m|=0.000 μB
SCF converged after 18 iterations
Magnetization: 0.0000 μB (106.0000 up, 106.0000 down)
Absolute magnetization: 0.0000 μB (∫|ρ↑−ρ↓|, with the PAW one-centre terms)
E sigma→0 (E₀):  -43429.917507 eV

Our DFT code, spin-polarised r²SCAN, polymorph F2 (state F2-1), seeded moments: opposed 2 (some lines and columns)
Crystal: 36 atoms, lattice volume = 336.365 Å³
Starting moments: Σ|m| = 36 μB on 36 of 36 sites
SCF iter   1: F=-43411.107869 eV  dr2=4.33e1  M=0.000 μB ∫|m|=5.077 μB
SCF iter   2: F=-43423.477181 eV  dr2=1.55e1  M=0.000 μB ∫|m|=4.127 μB
SCF iter  10: F=-43429.917127 eV  dr2=2.31e-5  M=0.000 μB ∫|m|=0.078 μB
SCF iter  18: F=-43429.917507 eV  dr2=1.59e-11  M=0.000 μB ∫|m|=0.000 μB
SCF converged after 18 iterations
Magnetization: 0.0000 μB (106.0000 up, 106.0000 down)
Absolute magnetization: 0.0000 μB (∫|ρ↑−ρ↓|, with the PAW one-centre terms)
E sigma→0 (E₀):  -43429.917507 eV

Our DFT code, spin-polarised r²SCAN, polymorph F3 (state F3-1), seeded moments: parallel (some lines and columns)
Crystal: 36 atoms, lattice volume = 338.559 Å³
Starting moments: Σ|m| = 36 μB on 36 of 36 sites
SCF iter   1: F=-43411.984720 eV  dr2=4.40e1  M=0.000 μB ∫|m|=2.145 μB
SCF iter   2: F=-43424.084685 eV  dr2=1.57e1  M=0.000 μB ∫|m|=1.511 μB
SCF iter  10: F=-43429.807472 eV  dr2=6.16e-6  M=0.000 μB ∫|m|=0.039 μB
SCF iter  18: F=-43429.807584 eV  dr2=1.04e-11  M=0.000 μB ∫|m|=0.000 μB
SCF converged after 18 iterations
Magnetization: 0.0000 μB (106.0000 up, 106.0000 down)
Absolute magnetization: 0.0000 μB (∫|ρ↑−ρ↓|, with the PAW one-centre terms)
E sigma→0 (E₀):  -43429.807584 eV

Our DFT code, spin-polarised r²SCAN, polymorph F3 (state F3-1), seeded moments: opposed 1 (some lines and columns)
Crystal: 36 atoms, lattice volume = 338.559 Å³
Starting moments: Σ|m| = 36 μB on 36 of 36 sites
SCF iter   1: F=-43410.838584 eV  dr2=4.34e1  M=0.000 μB ∫|m|=5.835 μB
SCF iter   2: F=-43423.215003 eV  dr2=1.55e1  M=0.000 μB ∫|m|=4.799 μB
SCF iter  10: F=-43429.807369 eV  dr2=2.20e-5  M=0.000 μB ∫|m|=0.060 μB
SCF iter  18: F=-43429.807584 eV  dr2=2.47e-11  M=0.000 μB ∫|m|=0.000 μB
SCF converged after 18 iterations
Magnetization: 0.0000 μB (106.0000 up, 106.0000 down)
Absolute magnetization: 0.0000 μB (∫|ρ↑−ρ↓|, with the PAW one-centre terms)
E sigma→0 (E₀):  -43429.807584 eV

Our DFT code, spin-polarised r²SCAN, polymorph F3 (state F3-1), seeded moments: opposed 2 (some lines and columns)
Crystal: 36 atoms, lattice volume = 338.559 Å³
Starting moments: Σ|m| = 36 μB on 36 of 36 sites
SCF iter   1: F=-43410.965238 eV  dr2=4.35e1  M=0.000 μB ∫|m|=5.043 μB
SCF iter   2: F=-43423.350825 eV  dr2=1.56e1  M=0.000 μB ∫|m|=4.102 μB
SCF iter  10: F=-43429.807348 eV  dr2=2.36e-5  M=0.000 μB ∫|m|=0.060 μB
SCF iter  18: F=-43429.807584 eV  dr2=1.50e-11  M=0.000 μB ∫|m|=0.000 μB
SCF converged after 18 iterations
Magnetization: 0.0000 μB (106.0000 up, 106.0000 down)
Absolute magnetization: 0.0000 μB (∫|ρ↑−ρ↓|, with the PAW one-centre terms)
E sigma→0 (E₀):  -43429.807584 eV

Our DFT code, spin-polarised r²SCAN, polymorph S4, seeded moments: parallel (some lines and columns)
Crystal: 36 atoms, lattice volume = 319.930 Å³
Starting moments: Σ|m| = 36 μB on 36 of 36 sites
SCF iter   1: F=-43411.375004 eV  dr2=4.32e1  M=0.000 μB ∫|m|=2.103 μB
SCF iter   2: F=-43423.437071 eV  dr2=1.58e1  M=0.000 μB ∫|m|=1.497 μB
SCF iter   9: F=-43429.512958 eV  dr2=8.31e-5  M=0.000 μB ∫|m|=0.067 μB
SCF iter  17: F=-43429.513313 eV  dr2=3.65e-11  M=0.000 μB ∫|m|=0.000 μB
SCF converged after 17 iterations
Magnetization: 0.0000 μB (106.0000 up, 106.0000 down)
Absolute magnetization: 0.0000 μB (∫|ρ↑−ρ↓|, with the PAW one-centre terms)
E sigma→0 (E₀):  -43429.513313 eV

Our DFT code, spin-polarised r²SCAN, polymorph S4, seeded moments: opposed 1 (some lines and columns)
Crystal: 36 atoms, lattice volume = 319.930 Å³
Starting moments: Σ|m| = 36 μB on 36 of 36 sites
SCF iter   1: F=-43410.069770 eV  dr2=4.27e1  M=0.000 μB ∫|m|=5.996 μB
SCF iter   2: F=-43422.537599 eV  dr2=1.56e1  M=0.000 μB ∫|m|=4.912 μB
SCF iter  10: F=-43429.512926 eV  dr2=2.90e-5  M=0.000 μB ∫|m|=0.084 μB
SCF iter  18: F=-43429.513313 eV  dr2=1.99e-11  M=0.000 μB ∫|m|=0.000 μB
SCF converged after 18 iterations
Magnetization: 0.0000 μB (106.0000 up, 106.0000 down)
Absolute magnetization: 0.0000 μB (∫|ρ↑−ρ↓|, with the PAW one-centre terms)
E sigma→0 (E₀):  -43429.513313 eV

Our DFT code, spin-polarised r²SCAN, polymorph S4, seeded moments: opposed 2 (some lines and columns)
Crystal: 36 atoms, lattice volume = 319.930 Å³
Starting moments: Σ|m| = 36 μB on 36 of 36 sites
SCF iter   1: F=-43410.355369 eV  dr2=4.27e1  M=0.000 μB ∫|m|=4.957 μB
SCF iter   2: F=-43422.738250 eV  dr2=1.56e1  M=0.000 μB ∫|m|=4.014 μB
SCF iter  10: F=-43429.512780 eV  dr2=2.11e-5  M=0.000 μB ∫|m|=0.092 μB
SCF iter  18: F=-43429.513313 eV  dr2=1.07e-11  M=0.000 μB ∫|m|=0.000 μB
SCF converged after 18 iterations
Magnetization: 0.0000 μB (106.0000 up, 106.0000 down)
Absolute magnetization: 0.0000 μB (∫|ρ↑−ρ↓|, with the PAW one-centre terms)
E sigma→0 (E₀):  -43429.513313 eV

Our DFT code, spin-polarised r²SCAN, polymorph S6, seeded moments: parallel (some lines and columns)
Crystal: 36 atoms, lattice volume = 319.056 Å³
Starting moments: Σ|m| = 36 μB on 36 of 36 sites
SCF iter   1: F=-43411.356727 eV  dr2=4.32e1  M=0.000 μB ∫|m|=2.106 μB
SCF iter   2: F=-43423.417202 eV  dr2=1.58e1  M=0.000 μB ∫|m|=1.496 μB
SCF iter   9: F=-43429.482379 eV  dr2=8.39e-5  M=0.000 μB ∫|m|=0.066 μB
SCF iter  17: F=-43429.482725 eV  dr2=3.30e-11  M=0.000 μB ∫|m|=0.000 μB
SCF converged after 17 iterations
Magnetization: 0.0000 μB (106.0000 up, 106.0000 down)
Absolute magnetization: 0.0000 μB (∫|ρ↑−ρ↓|, with the PAW one-centre terms)
E sigma→0 (E₀):  -43429.482725 eV

Our DFT code, spin-polarised r²SCAN, polymorph S6, seeded moments: opposed 1 (some lines and columns)
Crystal: 36 atoms, lattice volume = 319.056 Å³
Starting moments: Σ|m| = 36 μB on 36 of 36 sites
SCF iter   1: F=-43409.984565 eV  dr2=4.27e1  M=0.000 μB ∫|m|=5.992 μB
SCF iter   2: F=-43422.495075 eV  dr2=1.56e1  M=0.000 μB ∫|m|=4.909 μB
SCF iter  10: F=-43429.482118 eV  dr2=2.23e-5  M=0.000 μB ∫|m|=0.106 μB
SCF iter  18: F=-43429.482725 eV  dr2=1.53e-11  M=0.000 μB ∫|m|=0.000 μB
SCF converged after 18 iterations
Magnetization: 0.0000 μB (106.0000 up, 106.0000 down)
Absolute magnetization: 0.0000 μB (∫|ρ↑−ρ↓|, with the PAW one-centre terms)
E sigma→0 (E₀):  -43429.482725 eV

Our DFT code, spin-polarised r²SCAN, polymorph S6, seeded moments: opposed 2 (some lines and columns)
Crystal: 36 atoms, lattice volume = 319.056 Å³
Starting moments: Σ|m| = 36 μB on 36 of 36 sites
SCF iter   1: F=-43410.262535 eV  dr2=4.27e1  M=0.000 μB ∫|m|=5.084 μB
SCF iter   2: F=-43422.689645 eV  dr2=1.56e1  M=0.000 μB ∫|m|=4.128 μB
SCF iter  10: F=-43429.482215 eV  dr2=2.61e-5  M=0.000 μB ∫|m|=0.090 μB
SCF iter  18: F=-43429.482725 eV  dr2=1.06e-11  M=0.000 μB ∫|m|=0.000 μB
SCF converged after 18 iterations
Magnetization: 0.0000 μB (106.0000 up, 106.0000 down)
Absolute magnetization: 0.0000 μB (∫|ρ↑−ρ↓|, with the PAW one-centre terms)
E sigma→0 (E₀):  -43429.482725 eV

Our DFT code, spin-polarised r²SCAN, polymorph S7, seeded moments: parallel (some lines and columns)
Crystal: 36 atoms, lattice volume = 388.791 Å³
Starting moments: Σ|m| = 36 μB on 36 of 36 sites
SCF iter   1: F=-43398.059674 eV  dr2=5.98e1  M=1.920 μB ∫|m|=3.383 μB
SCF iter   2: F=-43424.205327 eV  dr2=1.66e1  M=0.000 μB ∫|m|=1.676 μB
SCF iter  10: F=-43429.941784 eV  dr2=2.58e-5  M=0.000 μB ∫|m|=0.033 μB
SCF iter  18: F=-43429.941868 eV  dr2=5.47e-11  M=0.000 μB ∫|m|=0.000 μB
SCF converged after 18 iterations
Magnetization: 0.0000 μB (106.0000 up, 106.0000 down)
Absolute magnetization: 0.0000 μB (∫|ρ↑−ρ↓|, with the PAW one-centre terms)
E sigma→0 (E₀):  -43429.941868 eV

Our DFT code, spin-polarised r²SCAN, polymorph S7, seeded moments: opposed 1 (some lines and columns)
Crystal: 36 atoms, lattice volume = 388.791 Å³
Starting moments: Σ|m| = 36 μB on 36 of 36 sites
SCF iter   1: F=-43408.588055 eV  dr2=4.83e1  M=0.000 μB ∫|m|=5.976 μB
SCF iter   2: F=-43422.935221 eV  dr2=1.69e1  M=0.000 μB ∫|m|=4.908 μB
SCF iter  10: F=-43429.941368 eV  dr2=2.38e-5  M=0.000 μB ∫|m|=0.098 μB
SCF iter  19: F=-43429.941868 eV  dr2=3.10e-11  M=0.000 μB ∫|m|=0.000 μB
SCF converged after 19 iterations
Magnetization: 0.0000 μB (106.0000 up, 106.0000 down)
Absolute magnetization: 0.0000 μB (∫|ρ↑−ρ↓|, with the PAW one-centre terms)
E sigma→0 (E₀):  -43429.941868 eV

Our DFT code, spin-polarised r²SCAN, polymorph S7, seeded moments: opposed 2 (some lines and columns)
Crystal: 36 atoms, lattice volume = 388.791 Å³
Starting moments: Σ|m| = 36 μB on 36 of 36 sites
SCF iter   1: F=-43408.871385 eV  dr2=4.84e1  M=-0.009 μB ∫|m|=5.173 μB
SCF iter   2: F=-43423.122498 eV  dr2=1.69e1  M=0.000 μB ∫|m|=4.187 μB
SCF iter  10: F=-43429.941538 eV  dr2=3.39e-5  M=0.000 μB ∫|m|=0.074 μB
SCF iter  19: F=-43429.941868 eV  dr2=2.11e-11  M=0.000 μB ∫|m|=0.000 μB
SCF converged after 19 iterations
Magnetization: 0.0000 μB (106.0000 up, 106.0000 down)
Absolute magnetization: 0.0000 μB (∫|ρ↑−ρ↓|, with the PAW one-centre terms)
E sigma→0 (E₀):  -43429.941868 eV

Our DFT code, spin-polarised r²SCAN, polymorph S8, seeded moments: parallel (some lines and columns)
Crystal: 36 atoms, lattice volume = 386.250 Å³
Starting moments: Σ|m| = 36 μB on 36 of 36 sites
SCF iter   1: F=-43397.491342 eV  dr2=6.04e1  M=1.970 μB ∫|m|=3.451 μB
SCF iter   2: F=-43424.199983 eV  dr2=1.65e1  M=0.000 μB ∫|m|=1.678 μB
SCF iter  10: F=-43429.925027 eV  dr2=3.46e-5  M=0.000 μB ∫|m|=0.053 μB
SCF iter  18: F=-43429.925236 eV  dr2=5.69e-11  M=0.000 μB ∫|m|=0.000 μB
SCF converged after 18 iterations
Magnetization: 0.0000 μB (106.0000 up, 106.0000 down)
Absolute magnetization: 0.0000 μB (∫|ρ↑−ρ↓|, with the PAW one-centre terms)
E sigma→0 (E₀):  -43429.925236 eV

Our DFT code, spin-polarised r²SCAN, polymorph S8, seeded moments: opposed 1 (some lines and columns)
Crystal: 36 atoms, lattice volume = 386.250 Å³
Starting moments: Σ|m| = 36 μB on 36 of 36 sites
SCF iter   1: F=-43408.133079 eV  dr2=4.86e1  M=-0.000 μB ∫|m|=5.930 μB
SCF iter   2: F=-43423.072651 eV  dr2=1.67e1  M=0.000 μB ∫|m|=4.873 μB
SCF iter  10: F=-43429.925038 eV  dr2=5.16e-5  M=0.000 μB ∫|m|=0.056 μB
SCF iter  19: F=-43429.925236 eV  dr2=9.99e-12  M=0.000 μB ∫|m|=0.000 μB
SCF converged after 19 iterations
Magnetization: 0.0000 μB (106.0000 up, 106.0000 down)
Absolute magnetization: 0.0000 μB (∫|ρ↑−ρ↓|, with the PAW one-centre terms)
E sigma→0 (E₀):  -43429.925236 eV

Our DFT code, spin-polarised r²SCAN, polymorph S8, seeded moments: opposed 2 (some lines and columns)
Crystal: 36 atoms, lattice volume = 386.250 Å³
Starting moments: Σ|m| = 36 μB on 36 of 36 sites
SCF iter   1: F=-43408.648404 eV  dr2=4.84e1  M=0.000 μB ∫|m|=5.066 μB
SCF iter   2: F=-43423.157503 eV  dr2=1.68e1  M=0.000 μB ∫|m|=4.108 μB
SCF iter  10: F=-43429.924888 eV  dr2=3.45e-5  M=0.000 μB ∫|m|=0.075 μB
SCF iter  19: F=-43429.925236 eV  dr2=1.79e-11  M=0.000 μB ∫|m|=0.000 μB
SCF converged after 19 iterations
Magnetization: 0.0000 μB (106.0000 up, 106.0000 down)
Absolute magnetization: 0.0000 μB (∫|ρ↑−ρ↓|, with the PAW one-centre terms)
E sigma→0 (E₀):  -43429.925236 eV

Our DFT code, spin-polarised r²SCAN, polymorph S9, seeded moments: parallel (some lines and columns)
Crystal: 36 atoms, lattice volume = 387.927 Å³
Starting moments: Σ|m| = 36 μB on 36 of 36 sites
SCF iter   1: F=-43399.171131 eV  dr2=5.83e1  M=1.819 μB ∫|m|=3.314 μB
SCF iter   2: F=-43421.849615 eV  dr2=2.15e1  M=0.000 μB ∫|m|=1.684 μB
SCF iter  10: F=-43429.920960 eV  dr2=1.82e-4  M=0.000 μB ∫|m|=0.050 μB
SCF iter  18: F=-43429.921163 eV  dr2=1.42e-10  M=0.000 μB ∫|m|=0.000 μB
SCF converged after 18 iterations
Magnetization: 0.0000 μB (106.0000 up, 106.0000 down)
Absolute magnetization: 0.0000 μB (∫|ρ↑−ρ↓|, with the PAW one-centre terms)
E sigma→0 (E₀):  -43429.921163 eV

Our DFT code, spin-polarised r²SCAN, polymorph S9, seeded moments: opposed 1 (some lines and columns)
Crystal: 36 atoms, lattice volume = 387.927 Å³
Starting moments: Σ|m| = 36 μB on 36 of 36 sites
SCF iter   1: F=-43409.067688 eV  dr2=4.75e1  M=0.000 μB ∫|m|=5.919 μB
SCF iter   2: F=-43423.113969 eV  dr2=1.66e1  M=0.000 μB ∫|m|=4.884 μB
SCF iter  10: F=-43429.920796 eV  dr2=3.44e-5  M=0.000 μB ∫|m|=0.082 μB
SCF iter  19: F=-43429.921163 eV  dr2=1.92e-11  M=0.000 μB ∫|m|=0.000 μB
SCF converged after 19 iterations
Magnetization: 0.0000 μB (106.0000 up, 106.0000 down)
Absolute magnetization: 0.0000 μB (∫|ρ↑−ρ↓|, with the PAW one-centre terms)
E sigma→0 (E₀):  -43429.921163 eV

Our DFT code, spin-polarised r²SCAN, polymorph S9, seeded moments: opposed 2 (some lines and columns)
Crystal: 36 atoms, lattice volume = 387.927 Å³
Starting moments: Σ|m| = 36 μB on 36 of 36 sites
SCF iter   1: F=-43408.671498 eV  dr2=4.81e1  M=-0.000 μB ∫|m|=5.220 μB
SCF iter   2: F=-43423.232827 eV  dr2=1.66e1  M=0.000 μB ∫|m|=4.246 μB
SCF iter  10: F=-43429.920915 eV  dr2=5.00e-5  M=0.000 μB ∫|m|=0.062 μB
SCF iter  19: F=-43429.921163 eV  dr2=2.50e-11  M=0.000 μB ∫|m|=0.000 μB
SCF converged after 19 iterations
Magnetization: 0.0000 μB (106.0000 up, 106.0000 down)
Absolute magnetization: 0.0000 μB (∫|ρ↑−ρ↓|, with the PAW one-centre terms)
E sigma→0 (E₀):  -43429.921163 eV
